# Phonons of O1 in DFT: SrLi2ThO4

Calculated with VASP (r²SCAN+rVV10) and phonopy.

## The displacements

| Run | Atom | Displacement (Å) | Energy above the undisplaced cell (meV) | Restoring force over displacement (eV/Å²) | Electronic steps |
| --- | --- | --- | --- | --- | --- |
| 1 | Li 1 | −0.0169 0.0107 −0.0000 | 1.64 | 6.692 | 12 |
| 2 | Li 1 | −0.0000 −0.0000 −0.0200 | 0.97 | 7.591 | 12 |
| 3 | Li 1 | −0.0031 −0.0198 −0.0000 | 0.69 | 4.757 | 12 |
| 4 | Li 4 | −0.0169 0.0107 −0.0000 | 1.50 | 8.244 | 12 |
| 5 | Li 4 | −0.0000 −0.0000 −0.0200 | 1.25 | 5.296 | 14 |
| 6 | Li 4 | −0.0031 −0.0198 −0.0000 | 0.74 | 3.791 | 12 |
| 7 | Li 7 | −0.0169 0.0107 −0.0000 | 1.35 | 7.467 | 11 |
| 8 | Li 7 | −0.0000 −0.0000 −0.0200 | 1.05 | 7.309 | 14 |
| 9 | Li 7 | −0.0031 −0.0198 −0.0000 | 1.07 | 2.724 | 12 |
| 10 | Li 10 | −0.0169 0.0107 −0.0000 | 1.36 | 8.210 | 14 |
| 11 | Li 10 | −0.0000 −0.0000 −0.0200 | 1.24 | 5.178 | 13 |
| 12 | Li 10 | −0.0031 −0.0198 −0.0000 | 1.06 | 4.474 | 11 |
| 13 | Sr 13 | −0.0169 0.0107 −0.0000 | 1.39 | 6.674 | 14 |
| 14 | Sr 13 | −0.0000 −0.0000 −0.0200 | 1.77 | 8.407 | 14 |
| 15 | Sr 13 | −0.0031 −0.0198 −0.0000 | 1.81 | 9.227 | 14 |
| 16 | Th 16 | −0.0169 0.0107 −0.0000 | 3.68 | 18.609 | 11 |
| 17 | Th 16 | −0.0000 −0.0000 −0.0200 | 3.88 | 19.910 | 12 |
| 18 | Th 16 | −0.0031 −0.0198 −0.0000 | 4.59 | 22.285 | 14 |
| 19 | Th 19 | −0.0169 0.0107 −0.0000 | 3.78 | 18.654 | 12 |
| 20 | Th 19 | −0.0000 −0.0000 −0.0200 | 3.90 | 19.924 | 12 |
| 21 | Th 19 | −0.0031 −0.0198 −0.0000 | 4.29 | 22.062 | 11 |
| 22 | Sr 22 | −0.0169 0.0107 −0.0000 | 1.18 | 6.525 | 14 |
| 23 | Sr 22 | −0.0000 −0.0000 −0.0200 | 1.77 | 8.380 | 14 |
| 24 | Sr 22 | −0.0031 −0.0198 −0.0000 | 2.04 | 9.459 | 12 |
| 25 | O 25 | −0.0169 0.0107 −0.0000 | 1.68 | 9.099 | 11 |
| 26 | O 25 | −0.0000 −0.0000 −0.0200 | 1.38 | 6.670 | 12 |
| 27 | O 25 | −0.0031 −0.0198 −0.0000 | 2.01 | 9.156 | 12 |
| 28 | O 28 | −0.0169 0.0107 −0.0000 | 2.02 | 10.618 | 12 |
| 29 | O 28 | −0.0000 −0.0000 −0.0200 | 1.59 | 7.792 | 12 |
| 30 | O 28 | −0.0031 −0.0198 −0.0000 | 1.13 | 6.717 | 12 |
| 31 | O 31 | −0.0169 0.0107 −0.0000 | 2.14 | 10.592 | 14 |
| 32 | O 31 | −0.0000 −0.0000 −0.0200 | 1.45 | 7.557 | 12 |
| 33 | O 31 | −0.0031 −0.0198 −0.0000 | 0.99 | 6.730 | 12 |
| 34 | O 34 | −0.0169 0.0107 −0.0000 | 1.67 | 9.063 | 12 |
| 35 | O 34 | −0.0000 −0.0000 −0.0200 | 1.17 | 6.616 | 14 |
| 36 | O 34 | −0.0031 −0.0198 −0.0000 | 2.08 | 9.119 | 14 |
| 37 | O 37 | −0.0169 0.0107 −0.0000 | 1.79 | 9.651 | 12 |
| 38 | O 37 | −0.0000 −0.0000 −0.0200 | 1.64 | 8.509 | 14 |
| 39 | O 37 | −0.0031 −0.0198 −0.0000 | 1.57 | 7.180 | 14 |
| 40 | O 40 | −0.0169 0.0107 −0.0000 | 1.67 | 7.787 | 12 |
| 41 | O 40 | −0.0000 −0.0000 −0.0200 | 2.00 | 10.094 | 12 |
| 42 | O 40 | −0.0031 −0.0198 −0.0000 | 1.74 | 8.636 | 12 |
| 43 | O 43 | −0.0169 0.0107 −0.0000 | 1.42 | 7.816 | 12 |
| 44 | O 43 | −0.0000 −0.0000 −0.0200 | 1.91 | 10.102 | 12 |
| 45 | O 43 | −0.0031 −0.0198 −0.0000 | 1.80 | 9.162 | 11 |
| 46 | O 46 | −0.0169 0.0107 −0.0000 | 2.02 | 9.763 | 12 |
| 47 | O 46 | −0.0000 −0.0000 −0.0200 | 1.71 | 8.529 | 14 |
| 48 | O 46 | −0.0031 −0.0198 −0.0000 | 1.28 | 6.885 | 11 |
| 49 | Li 49 | −0.0169 0.0107 −0.0000 | 1.35 | 7.816 | 12 |
| 50 | Li 49 | −0.0000 −0.0000 −0.0200 | 0.99 | 6.150 | 14 |
| 51 | Li 49 | −0.0031 −0.0198 −0.0000 | 0.65 | 4.573 | 12 |
| 52 | Li 52 | −0.0169 0.0107 −0.0000 | 1.57 | 6.753 | 14 |
| 53 | Li 52 | −0.0000 −0.0000 −0.0200 | 1.07 | 6.523 | 12 |
| 54 | Li 52 | −0.0031 −0.0198 −0.0000 | 0.88 | 3.834 | 12 |
| 55 | Li 55 | −0.0169 0.0107 −0.0000 | 1.74 | 8.742 | 12 |
| 56 | Li 55 | −0.0000 −0.0000 −0.0200 | 0.92 | 5.865 | 14 |
| 57 | Li 55 | −0.0031 −0.0198 −0.0000 | 1.14 | 3.895 | 12 |
| 58 | Li 58 | −0.0169 0.0107 −0.0000 | 1.39 | 7.453 | 12 |
| 59 | Li 58 | −0.0000 −0.0000 −0.0200 | 1.49 | 4.953 | 11 |
| 60 | Li 58 | −0.0031 −0.0198 −0.0000 | 1.15 | 2.227 | 12 |
| 61 | Th 61 | −0.0169 0.0107 −0.0000 | 3.87 | 18.631 | 14 |
| 62 | Th 61 | −0.0000 −0.0000 −0.0200 | 3.94 | 19.642 | 12 |
| 63 | Th 61 | −0.0031 −0.0198 −0.0000 | 4.28 | 22.069 | 12 |
| 64 | Sr 64 | −0.0169 0.0107 −0.0000 | 1.20 | 6.521 | 12 |
| 65 | Sr 64 | −0.0000 −0.0000 −0.0200 | 1.50 | 8.261 | 11 |
| 66 | Sr 64 | −0.0031 −0.0198 −0.0000 | 1.99 | 9.469 | 12 |
| 67 | Sr 67 | −0.0169 0.0107 −0.0000 | 1.44 | 6.661 | 12 |
| 68 | Sr 67 | −0.0000 −0.0000 −0.0200 | 1.55 | 8.255 | 12 |
| 69 | Sr 67 | −0.0031 −0.0198 −0.0000 | 1.73 | 9.191 | 14 |
| 70 | Th 70 | −0.0169 0.0107 −0.0000 | 3.58 | 18.600 | 12 |
| 71 | Th 70 | −0.0000 −0.0000 −0.0200 | 3.95 | 19.653 | 12 |
| 72 | Th 70 | −0.0031 −0.0198 −0.0000 | 4.66 | 22.315 | 12 |
| 73 | O 73 | −0.0169 0.0107 −0.0000 | 1.97 | 10.387 | 12 |
| 74 | O 73 | −0.0000 −0.0000 −0.0200 | 1.68 | 7.771 | 12 |
| 75 | O 73 | −0.0031 −0.0198 −0.0000 | 1.80 | 6.748 | 12 |
| 76 | O 76 | −0.0169 0.0107 −0.0000 | 2.01 | 9.323 | 12 |
| 77 | O 76 | −0.0000 −0.0000 −0.0200 | 1.65 | 6.690 | 12 |
| 78 | O 76 | −0.0031 −0.0198 −0.0000 | 1.39 | 9.351 | 14 |
| 79 | O 79 | −0.0169 0.0107 −0.0000 | 2.02 | 9.308 | 12 |
| 80 | O 79 | −0.0000 −0.0000 −0.0200 | 1.07 | 6.628 | 12 |
| 81 | O 79 | −0.0031 −0.0198 −0.0000 | 1.50 | 9.375 | 11 |
| 82 | O 82 | −0.0169 0.0107 −0.0000 | 2.09 | 10.387 | 12 |
| 83 | O 82 | −0.0000 −0.0000 −0.0200 | 1.66 | 7.544 | 12 |
| 84 | O 82 | −0.0031 −0.0198 −0.0000 | 1.25 | 6.692 | 12 |
| 85 | O 85 | −0.0169 0.0107 −0.0000 | 1.45 | 7.806 | 12 |
| 86 | O 85 | −0.0000 −0.0000 −0.0200 | 2.08 | 9.973 | 12 |
| 87 | O 85 | −0.0031 −0.0198 −0.0000 | 1.79 | 9.166 | 12 |
| 88 | O 88 | −0.0169 0.0107 −0.0000 | 2.05 | 9.755 | 11 |
| 89 | O 88 | −0.0000 −0.0000 −0.0200 | 1.75 | 8.649 | 12 |
| 90 | O 88 | −0.0031 −0.0198 −0.0000 | 1.27 | 6.892 | 11 |
| 91 | O 91 | −0.0169 0.0107 −0.0000 | 1.72 | 9.663 | 12 |
| 92 | O 91 | −0.0000 −0.0000 −0.0200 | 1.78 | 8.631 | 12 |
| 93 | O 91 | −0.0031 −0.0198 −0.0000 | 1.59 | 7.181 | 14 |
| 94 | O 94 | −0.0169 0.0107 −0.0000 | 1.57 | 7.793 | 12 |
| 95 | O 94 | −0.0000 −0.0000 −0.0200 | 2.25 | 10.053 | 12 |
| 96 | O 94 | −0.0031 −0.0198 −0.0000 | 1.83 | 8.645 | 14 |
| 97 | Li 1 | 0.0169 −0.0107 0.0000 | 1.33 | 7.231 | 14 |
| 98 | Li 1 | 0.0000 0.0000 0.0200 | 1.33 | 4.218 | 14 |
| 99 | Li 1 | 0.0031 0.0198 0.0000 | 1.56 | 4.436 | 12 |
| 100 | Li 4 | 0.0169 −0.0107 0.0000 | 1.60 | 7.165 | 12 |
| 101 | Li 4 | 0.0000 0.0000 0.0200 | 1.10 | 5.182 | 14 |
| 102 | Li 4 | 0.0031 0.0198 0.0000 | 0.84 | 3.759 | 11 |
| 103 | Li 7 | 0.0169 −0.0107 0.0000 | 1.37 | 6.153 | 14 |
| 104 | Li 7 | 0.0000 0.0000 0.0200 | 1.19 | 4.559 | 14 |
| 105 | Li 7 | 0.0031 0.0198 0.0000 | 0.78 | 6.280 | 12 |
| 106 | Li 10 | 0.0169 −0.0107 0.0000 | 1.61 | 7.332 | 12 |
| 107 | Li 10 | 0.0000 0.0000 0.0200 | 0.91 | 5.233 | 14 |
| 108 | Li 10 | 0.0031 0.0198 0.0000 | 0.58 | 3.222 | 12 |
| 109 | Sr 13 | 0.0169 −0.0107 0.0000 | 1.25 | 6.527 | 12 |
| 110 | Sr 13 | 0.0000 0.0000 0.0200 | 1.57 | 8.266 | 12 |
| 111 | Sr 13 | 0.0031 0.0198 0.0000 | 1.95 | 9.497 | 14 |
| 112 | Th 16 | 0.0169 −0.0107 0.0000 | 3.78 | 18.648 | 12 |
| 113 | Th 16 | 0.0000 0.0000 0.0200 | 4.04 | 19.657 | 12 |
| 114 | Th 16 | 0.0031 0.0198 0.0000 | 4.28 | 22.035 | 12 |
| 115 | Th 19 | 0.0169 −0.0107 0.0000 | 3.68 | 18.605 | 12 |
| 116 | Th 19 | 0.0000 0.0000 0.0200 | 4.02 | 19.661 | 12 |
| 117 | Th 19 | 0.0031 0.0198 0.0000 | 4.59 | 22.317 | 12 |
| 118 | Sr 22 | 0.0169 −0.0107 0.0000 | 1.47 | 6.665 | 12 |
| 119 | Sr 22 | 0.0000 0.0000 0.0200 | 1.56 | 8.237 | 12 |
| 120 | Sr 22 | 0.0031 0.0198 0.0000 | 1.69 | 9.196 | 12 |
| 121 | O 25 | 0.0169 −0.0107 0.0000 | 1.97 | 9.329 | 12 |
| 122 | O 25 | 0.0000 0.0000 0.0200 | 1.27 | 6.624 | 12 |
| 123 | O 25 | 0.0031 0.0198 0.0000 | 1.68 | 9.344 | 12 |
| 124 | O 28 | 0.0169 −0.0107 0.0000 | 2.15 | 10.393 | 14 |
| 125 | O 28 | 0.0000 0.0000 0.0200 | 1.48 | 7.567 | 12 |
| 126 | O 28 | 0.0031 0.0198 0.0000 | 1.55 | 6.707 | 12 |
| 127 | O 31 | 0.0169 −0.0107 0.0000 | 2.03 | 10.404 | 12 |
| 128 | O 31 | 0.0000 0.0000 0.0200 | 1.62 | 7.771 | 12 |
| 129 | O 31 | 0.0031 0.0198 0.0000 | 1.70 | 6.727 | 14 |
| 130 | O 34 | 0.0169 −0.0107 0.0000 | 1.97 | 9.322 | 12 |
| 131 | O 34 | 0.0000 0.0000 0.0200 | 1.49 | 6.690 | 12 |
| 132 | O 34 | 0.0031 0.0198 0.0000 | 1.61 | 9.324 | 12 |
| 133 | O 37 | 0.0169 −0.0107 0.0000 | 2.06 | 9.736 | 12 |
| 134 | O 37 | 0.0000 0.0000 0.0200 | 1.77 | 8.622 | 12 |
| 135 | O 37 | 0.0031 0.0198 0.0000 | 1.25 | 6.895 | 12 |
| 136 | O 40 | 0.0169 −0.0107 0.0000 | 1.44 | 7.801 | 12 |
| 137 | O 40 | 0.0000 0.0000 0.0200 | 2.00 | 9.992 | 12 |
| 138 | O 40 | 0.0031 0.0198 0.0000 | 1.82 | 9.174 | 12 |
| 139 | O 43 | 0.0169 −0.0107 0.0000 | 1.69 | 7.797 | 12 |
| 140 | O 43 | 0.0000 0.0000 0.0200 | 2.11 | 10.008 | 12 |
| 141 | O 43 | 0.0031 0.0198 0.0000 | 1.76 | 8.639 | 12 |
| 142 | O 46 | 0.0169 −0.0107 0.0000 | 1.84 | 9.652 | 12 |
| 143 | O 46 | 0.0000 0.0000 0.0200 | 1.71 | 8.651 | 14 |
| 144 | O 46 | 0.0031 0.0198 0.0000 | 1.53 | 7.173 | 12 |
| 145 | Li 49 | 0.0169 −0.0107 0.0000 | 1.57 | 7.530 | 14 |
| 146 | Li 49 | 0.0000 0.0000 0.0200 | 1.15 | 4.243 | 14 |
| 147 | Li 49 | 0.0031 0.0198 0.0000 | 0.78 | 2.927 | 12 |
| 148 | Li 52 | 0.0169 −0.0107 0.0000 | 1.52 | 6.984 | 11 |
| 149 | Li 52 | 0.0000 0.0000 0.0200 | 1.66 | 5.466 | 12 |
| 150 | Li 52 | 0.0031 0.0198 0.0000 | 0.84 | 4.867 | 12 |
| 151 | Li 55 | 0.0169 −0.0107 0.0000 | 1.35 | 7.008 | 11 |
| 152 | Li 55 | 0.0000 0.0000 0.0200 | 1.24 | 4.874 | 12 |
| 153 | Li 55 | 0.0031 0.0198 0.0000 | 0.61 | 3.896 | 12 |
| 154 | Li 58 | 0.0169 −0.0107 0.0000 | 1.27 | 6.085 | 14 |
| 155 | Li 58 | 0.0000 0.0000 0.0200 | 1.08 | 6.872 | 12 |
| 156 | Li 58 | 0.0031 0.0198 0.0000 | 0.57 | 6.771 | 11 |
| 157 | Th 61 | 0.0169 −0.0107 0.0000 | 3.59 | 18.585 | 12 |
| 158 | Th 61 | 0.0000 0.0000 0.0200 | 3.97 | 19.891 | 12 |
| 159 | Th 61 | 0.0031 0.0198 0.0000 | 4.60 | 22.305 | 11 |
| 160 | Sr 64 | 0.0169 −0.0107 0.0000 | 1.44 | 6.663 | 14 |
| 161 | Sr 64 | 0.0000 0.0000 0.0200 | 1.84 | 8.380 | 12 |
| 162 | Sr 64 | 0.0031 0.0198 0.0000 | 1.75 | 9.199 | 14 |
| 163 | Sr 67 | 0.0169 −0.0107 0.0000 | 1.20 | 6.519 | 12 |
| 164 | Sr 67 | 0.0000 0.0000 0.0200 | 1.78 | 8.381 | 14 |
| 165 | Sr 67 | 0.0031 0.0198 0.0000 | 2.01 | 9.458 | 12 |
| 166 | Th 70 | 0.0169 −0.0107 0.0000 | 3.88 | 18.649 | 14 |
| 167 | Th 70 | 0.0000 0.0000 0.0200 | 3.97 | 19.910 | 12 |
| 168 | Th 70 | 0.0031 0.0198 0.0000 | 4.22 | 22.062 | 12 |
| 169 | O 73 | 0.0169 −0.0107 0.0000 | 2.20 | 10.602 | 14 |
| 170 | O 73 | 0.0000 0.0000 0.0200 | 1.39 | 7.555 | 12 |
| 171 | O 73 | 0.0031 0.0198 0.0000 | 0.90 | 6.761 | 14 |
| 172 | O 76 | 0.0169 −0.0107 0.0000 | 1.63 | 9.059 | 12 |
| 173 | O 76 | 0.0000 0.0000 0.0200 | 1.02 | 6.635 | 14 |
| 174 | O 76 | 0.0031 0.0198 0.0000 | 2.30 | 9.156 | 12 |
| 175 | O 79 | 0.0169 −0.0107 0.0000 | 1.62 | 9.045 | 14 |
| 176 | O 79 | 0.0000 0.0000 0.0200 | 1.59 | 6.693 | 12 |
| 177 | O 79 | 0.0031 0.0198 0.0000 | 2.19 | 9.178 | 12 |
| 178 | O 82 | 0.0169 −0.0107 0.0000 | 2.06 | 10.583 | 12 |
| 179 | O 82 | 0.0000 0.0000 0.0200 | 1.40 | 7.782 | 12 |
| 180 | O 82 | 0.0031 0.0198 0.0000 | 1.43 | 6.712 | 12 |
| 181 | O 85 | 0.0169 −0.0107 0.0000 | 1.66 | 7.768 | 12 |
| 182 | O 85 | 0.0000 0.0000 0.0200 | 1.92 | 10.050 | 12 |
| 183 | O 85 | 0.0031 0.0198 0.0000 | 1.77 | 8.639 | 12 |
| 184 | O 88 | 0.0169 −0.0107 0.0000 | 1.81 | 9.666 | 12 |
| 185 | O 88 | 0.0000 0.0000 0.0200 | 1.67 | 8.528 | 12 |
| 186 | O 88 | 0.0031 0.0198 0.0000 | 1.55 | 7.186 | 12 |
| 187 | O 91 | 0.0169 −0.0107 0.0000 | 2.15 | 9.774 | 14 |
| 188 | O 91 | 0.0000 0.0000 0.0200 | 1.64 | 8.536 | 14 |
| 189 | O 91 | 0.0031 0.0198 0.0000 | 1.24 | 6.898 | 12 |
| 190 | O 94 | 0.0169 −0.0107 0.0000 | 1.55 | 7.833 | 12 |
| 191 | O 94 | 0.0000 0.0000 0.0200 | 1.78 | 10.142 | 12 |
| 192 | O 94 | 0.0031 0.0198 0.0000 | 1.74 | 9.174 | 12 |

## The run that the report quotes

```
DAV:   6    -0.178043640144E+04    0.62155E-02   -0.25185E-02  1312   0.462E-01    0.350E-01
DAV:   7    -0.178043640666E+04   -0.52170E-05   -0.74680E-03  1352   0.200E-01    0.331E-01
DAV:   8    -0.178043641599E+04   -0.93321E-05   -0.85985E-04  1304   0.121E-01    0.165E-01
DAV:   9    -0.178043641947E+04   -0.34770E-05   -0.38752E-04  1168   0.475E-02    0.117E-01
DAV:  10    -0.178043637847E+04    0.40995E-04   -0.16236E-04  1296   0.481E-02    0.754E-02
DAV:  11    -0.178043637331E+04    0.51671E-05   -0.63547E-05  1160   0.184E-02    0.988E-03
DAV:  12    -0.178043637242E+04    0.88136E-06   -0.41455E-06   640   0.807E-03
   1 F= -.17804364E+04 E0= -.17804364E+04  d E =-.770855E-38
```

```
  FREE ENERGIE OF THE ION-ELECTRON SYSTEM (eV)
  ---------------------------------------------------
  free  energy   TOTEN  =     -1780.43637242 eV

  energy  without entropy=    -1780.43637242  energy(sigma->0) =    -1780.43637242
 POSITION                                       TOTAL-FORCE (eV/Angst)
 -----------------------------------------------------------------------------------
     -9.89122     -3.64649     -0.77964        -0.022773     -0.039899     -0.013187
     -3.22992     -3.55255     -0.77907        -0.006824     -0.020332     -0.026622
     -5.64738      2.30477     -0.77904        -0.003737     -0.024971     -0.025363
     -6.04527     -3.13099     -5.09535        -0.007596     -0.004465      0.004927
     -8.46273      2.72632     -5.09532        -0.004384     -0.003392      0.004313
     -3.62781     -8.98831     -5.09538        -0.005353     -0.007897      0.004749
     -1.94052     -8.31151     -6.66215         0.011312      0.009537     -0.018322
     -4.35798     -2.45419     -6.66212         0.008534      0.020499     -0.016524
     -6.77544      3.40313     -6.66209         0.008830      0.019110     -0.017632
     -8.20763     -2.98186    -10.97530        -0.011636     -0.003811      0.007345
     -1.54633     -2.88791    -10.97473        -0.010219      0.013060      0.004871
     -5.79017     -8.83917    -10.97533        -0.001429      0.000186      0.012420
     -7.24975     -0.19793     -0.78140        -0.006626     -0.010066     -0.008157
     -0.58845     -0.10398     -0.78083        -0.011186      0.001881      0.002676
     -4.83229     -6.05525     -0.78143        -0.018200     -0.009291     -0.010314
     -2.02565     -6.49156     -5.08705         0.003903      0.002587     -0.016137
     -4.44311     -0.63424     -5.08702         0.003409      0.005565     -0.016876
     -8.68695     -6.58551     -5.08762         0.002365      0.004493     -0.016785
     -7.00551     -5.91116     -6.66354         0.003137      0.012890     -0.008678
     -9.42297     -0.05385     -6.66351         0.010198      0.012618     -0.005311
     -2.76167      0.04010     -6.66294         0.008076      0.014849     -0.013071
     -9.81330     -5.47920    -10.97517         0.006471      0.054390      0.021600
     -3.15200     -5.38525    -10.97460         0.012037      0.074265      0.000253
     -5.56946      0.47206    -10.97457         0.028991      0.040772      0.018623
     -2.32796    -10.26483    -11.42218         0.001930      0.072422      0.020697
     -4.74542     -4.40751    -11.42215         0.007493     -0.002745      0.005937
     -7.16288      1.44981    -11.42212        -0.008321      0.000639      0.003839
     -2.17115    -10.10166     -5.55015        -0.009578     -0.005158      0.008945
     -4.58861     -4.24435     -5.55012        -0.006907     -0.013401     -0.006027
     -7.00607      1.61297     -5.55009        -0.012754     -0.010522      0.001985
     -3.37952     -7.17055     -0.32178        -0.004541      0.024943     -0.004187
     -5.79698     -1.31323     -0.32175        -0.012644     -0.019647      0.000006
     -8.21444      4.54409     -0.32173        -0.001814     -0.028065     -0.005105
     -3.53611     -7.33713     -6.21271         0.004010      0.025323     -0.011548
     -5.95357     -1.47981     -6.21269         0.001257      0.009802     -0.003654
     -8.37103      4.37751     -6.21266         0.001446      0.005454     -0.000903
     -6.94300     -3.12363     -9.62758         0.001797      0.009926     -0.000181
     -9.36046      2.73369     -9.62755        -0.006415     -0.006678      0.001197
     -4.52554     -8.98095     -9.62761         0.055896      0.056251     -0.005319
     -1.48812     -8.68635     -2.42018         0.009498      0.014287      0.002969
     -3.90557     -2.82903     -2.42015         0.007934     -0.008970     -0.000358
     -6.32303      3.02829     -2.42012         0.004995     -0.004298      0.001083
    -10.34505     -3.27558     -8.30090        -0.008528      0.032453     -0.016742
     -3.68375     -3.18163     -8.30034        -0.003799     -0.015764     -0.000466
     -6.10121      2.67569     -8.30031        -0.009700     -0.003469     -0.001736
     -7.30792     -2.98450     -3.74616         0.002186     -0.006110      0.005932
     -0.64663     -2.89055     -3.74560        -0.002772     -0.011929      0.004866
     -4.89046     -8.84181     -3.74619        -0.001347     -0.003468      0.000471
     -9.66190     -1.86521    -11.43376         0.029115      0.056371      0.000254
     -3.00060     -1.77126    -11.43320         0.004661      0.007453      0.007281
     -7.24444     -7.72252    -11.43379         0.008562      0.021553      0.005913
     -9.50671     -1.69707     -5.54199        -0.004472     -0.018611      0.014921
     -2.84541     -1.60312     -5.54142        -0.005192     -0.029728      0.016795
     -7.08925     -7.55439     -5.54202        -0.003147     -0.022149      0.016694
     -8.29626     -4.62580     -0.33221         0.011909     -0.014572     -0.014548
     -1.63496     -4.53185     -0.33165        -0.003741     -0.031091     -0.001104
     -4.05242      1.32547     -0.33162        -0.010278     -0.024352     -0.019931
     -8.45243     -4.78681     -6.20654         0.006315     -0.004475      0.014566
     -1.79114     -4.69286     -6.20597        -0.005160     -0.013477      0.000673
     -4.20860      1.16445     -6.20594        -0.003235     -0.008630      0.012017
     -2.47519     -6.11047     -9.33460         0.010180      0.097251      0.005882
     -4.89265     -0.25315     -9.33457        -0.015076     -0.008781      0.007862
     -9.13649     -6.20442     -9.33517         0.004793     -0.011557      0.006894
     -6.09834     -5.91175     -2.12751         0.008658     -0.007262      0.000245
     -8.51580     -0.05444     -2.12748        -0.006731     -0.011853      0.005056
     -1.85451      0.03951     -2.12691        -0.005602     -0.013261     -0.007683
     -8.15223     -0.19410     -8.00857        -0.017858      0.007940     -0.005846
     -1.49093     -0.10015     -8.00800        -0.002945     -0.005883      0.015396
     -5.73477     -6.05141     -8.00860         0.014145      0.018233      0.003978
     -9.35858     -5.85390     -3.45460         0.003689      0.003520      0.011952
     -2.69729     -5.75995     -3.45403         0.006187     -0.000497      0.019003
     -5.11474      0.09737     -3.45400         0.000737      0.001362      0.011736
     -8.00119     -2.59476     -7.53962        -0.001077     -0.011652      0.008094
     -1.33989     -2.50081     -7.53905         0.006252      0.008843      0.006653
     -5.58373     -8.45208     -7.53965         0.009006     -0.017040     -0.008259
     -6.24835     -3.51149     -1.65778        -0.004305      0.006587      0.004441
     -8.66581      2.34582     -1.65775         0.001985      0.014436      0.005335
     -3.83089     -9.36881     -1.65781         0.008506     -0.009771      0.034324
     -7.45930     -0.58387     -4.21643         0.000500      0.004343     -0.007849
     -0.79800     -0.48993     -4.21587        -0.001812      0.007723     -0.006040
     -5.04184     -6.44119     -4.21646        -0.006366      0.001765     -0.005684
     -6.79255     -5.52363    -10.09753        -0.007436     -0.011037     -0.004839
     -9.21001      0.33369    -10.09750         0.046305      0.029645     -0.003106
     -2.54871      0.42763    -10.09694         0.043441      0.045930     -0.007121
     -9.36948     -3.67260     -4.26907         0.000372     -0.002276     -0.005986
     -2.70818     -3.57865     -4.26851         0.003498      0.015621      0.000552
     -5.12564      2.27867     -4.26848         0.005538      0.005209     -0.002646
     -2.46100     -8.27171    -10.14908        -0.117699     -0.441320      0.011130
     -4.88152     -2.43416    -10.14905        -0.001363      0.009134     -0.004179
     -7.29898      3.42316    -10.14902         0.004404      0.008196     -0.001397
    -10.33479     -5.45634     -7.48604        -0.014926      0.012313     -0.030998
     -3.67349     -5.36239     -7.48548        -0.034648      0.015028      0.058156
     -6.09095      0.49493     -7.48545         0.015741     -0.001830     -0.000159
     -1.49877     -6.50605     -1.60441         0.013248      0.016337     -0.052165
     -3.91623     -0.64873     -1.60438         0.008680      0.022156      0.005935
     -8.16007     -6.60000     -1.60498        -0.009980      0.010298      0.007307
 -----------------------------------------------------------------------------------
    total drift:                               -0.082144      0.105353     -0.145009
```

## Frequencies at the wave vectors that the supercell holds, in THz

(0.333, 0.333, 0.000): 2.06 2.15 2.32 2.38 2.40 2.41 2.63 2.68 2.80 2.98 3.08 3.26 3.27 3.34 3.62 3.64 3.87 4.06 4.39 4.46 4.76 4.87 5.12 5.38 6.03 6.07 6.26 6.47 6.68 6.75 6.98 7.38 7.52 7.79 7.87 8.00 8.05 8.12 8.21 8.32 8.46 8.52 8.55 8.67 9.10 9.24 9.38 9.44 9.61 9.70 9.76 9.83 10.08 10.18 10.35 10.44 10.56 10.71 10.95 11.00 11.09 11.43 11.54 11.69 11.84 11.96 12.00 12.21 12.26 12.35 12.76 12.91 12.96 13.07 13.63 13.68 13.92 14.15 14.29 14.58 15.14 15.21 15.28 15.41 16.71 16.95 17.31 17.46 18.09 18.48 18.81 18.96 19.66 19.79 20.62 20.68

Further known sources of error: the PAW files or their frozen cores; the phonons' missing dipole–dipole term.
